# A search for the first reaction for S1: MnAg2B12O21

Its self-consistent runs, the preliminary ones and those for corrections included. Energies and band edges depend on the cutoff and k-points, and different programs and functionals share no zero
| Program | Functional | Cutoff (eV) | Cell | Å³/atom | k-points | Energy (eV) | Pressure (GPa) | Largest force (eV/Å) |
| --- | --- | --- | --- | --- | --- | --- | --- | --- |
| VASP | r2scan+rvv10 (spin) | 500 | B6O9 | 9.215 | 12 | −134.32141 |  | 0.0608 |
| VASP | r2scan+rvv10 | 600 | B6O9 | 8.861 | 7 | −134.36670 | −0.094 | 0.0182 |
| VASP | r2scan+rvv10 | 600 | B6O9 | 8.861 | 28 | −134.36687 | −0.128 | 0.0183 |
| VASP | r2scan+rvv10 (spin) | 500 | Mn2O4 | 9.216 | 24 | −67.52365 |  | 0.0808 |
| VASP | r2scan+rvv10 (spin) | 600 | Mn2O4 | 9.145 | 24 | −67.55967 | 0.190 | 0.0027 |
| VASP | r2scan+rvv10 (spin) | 600 | Mn2O4 | 9.145 | 84 | −67.56318 | 0.190 | 0.0009 |
| VASP | r2scan+rvv10 | 500 | Mn2O4 | 9.145 | 36 | −64.30268 |  | 0.3755 |
| VASP | r2scan+rvv10 (spin) | 500 | Mn2O4 | 9.145 | 36 | −67.52875 |  | 0.0042 |
| VASP | r2scan+rvv10 (spin) | 500 | Mn2O4 | 9.145 | 36 | −67.63208 |  | 0.0850 |
| VASP | r2scan+rvv10 (spin) | 500 | Mn4O8 | 9.145 | 20 | −135.22481 |  | 0.2876 |
| VASP | r2scan+rvv10 (spin) | 500 | Mn2O4 | 9.145 | 40 | −67.52808 |  | 0.0040 |
| VASP | r2scan+rvv10 (spin) | 500 | Mn4O8 | 9.145 | 30 | −135.19733 |  | 0.1274 |
| VASP | r2scan+rvv10 (spin) | 500 | Mn2O4 | 9.145 | 39 | −67.52843 |  | 0.0042 |
| VASP | r2scan+rvv10 (spin) | 500 | Mn4O8 | 9.145 | 26 | −135.25944 |  | 0.0904 |
| VASP | r2scan+rvv10 (spin) | 500 | Mn4O8 | 9.145 | 36 | −135.24292 |  | 0.0985 |
| VASP | r2scan+rvv10 (spin) | 500 | Mn2O4 | 9.145 | 46 | −67.52791 |  | 0.0040 |
| VASP | r2scan+rvv10 (spin) | 600 | Mn4O8 | 9.107 | 8 | −135.30202 | 0.198 | 0.0148 |
| VASP | r2scan+rvv10 (spin) | 600 | Mn2O4 | 9.145 | 84 | −67.66625 | −1.633 | 0.0807 |
| VASP | r2scan+rvv10 (spin) | 500 | Ag4B12O20 | 9.296 | 8 | −357.52752 |  | 0.1297 |
| VASP | r2scan+rvv10 | 600 | Ag4B12O20 | 9.145 | 6 | −357.64772 | −0.019 | 0.0217 |
| VASP | r2scan+rvv10 | 600 | Ag4B12O20 | 9.145 | 20 | −357.65091 | −0.026 | 0.0213 |
| VASP | r2scan+rvv10 (spin) | 500 | Al10O16 | 9.125 | 8 | −240.58110 |  | 0.3450 |
| VASP | r2scan+rvv10 (spin) | 600 | Al10O16 | 9.067 | 8 | −240.60409 | 0.070 | 0.0062 |
| VASP | r2scan+rvv10 | 500 | Al10O16 | 9.067 | 10 | −240.20854 |  | 0.4591 |
| VASP | r2scan+rvv10 (spin) | 500 | Al10O16 | 9.067 | 10 | −240.61187 |  | 0.0062 |
| VASP | r2scan+rvv10 (spin) | 500 | Al10O16 | 9.067 | 10 | −240.59540 |  | 0.0713 |
| VASP | r2scan+rvv10 (spin) | 500 | Al10O16 | 9.067 | 18 | −240.59589 |  | 0.0715 |
| VASP | r2scan+rvv10 (spin) | 600 | Al10O16 | 9.067 | 24 | −240.60616 | 0.078 | 0.0064 |
| VASP | r2scan+rvv10 (spin) | 500 | Al4O6 | 8.514 | 13 | −95.09788 |  | 0.0292 |
| VASP | r2scan+rvv10 | 600 | Al4O6 | 8.441 | 10 | −95.10422 | 0.030 | 0.0027 |
| VASP | r2scan+rvv10 | 600 | Al4O6 | 8.441 | 32 | −95.10554 | 0.064 | 0.0028 |
| VASP | r2scan+rvv10 (spin) | 500 | Al4O6 | 9.364 | 20 | −94.79500 |  | 0.0631 |
| VASP | r2scan+rvv10 | 600 | Al4O6 | 9.300 | 13 | −94.79479 | 0.026 | 0.0050 |
| VASP | r2scan+rvv10 | 600 | Al4O6 | 9.300 | 69 | −94.79680 | 0.010 | 0.0049 |
| VASP | r2scan+rvv10 (spin) | 500 | Al16O24 | 8.998 | 8 | −379.15759 |  | 0.0680 |
| VASP | r2scan+rvv10 | 600 | Al16O24 | 8.921 | 6 | −379.18509 | −0.020 | 0.0148 |
| VASP | r2scan+rvv10 | 600 | Al16O24 | 8.921 | 18 | −379.18873 | 0.034 | 0.0150 |
| VASP | r2scan+rvv10 (spin) | 500 | Al2B2O6 | 7.938 | 13 | −92.71941 |  | 0.0480 |
| VASP | r2scan+rvv10 | 600 | Al2B2O6 | 7.857 | 10 | −92.73352 | −0.085 | 0.0021 |
| VASP | r2scan+rvv10 | 600 | Al2B2O6 | 7.857 | 32 | −92.73327 | −0.084 | 0.0017 |
